# The insertion of one atom for S79: NaFeCuO2

Its self-consistent runs, the preliminary ones and those for corrections included. Energies and band edges depend on the program, functional, cutoff and k-points
| Program | Functional | Cutoff (eV) | Cell | Å³/atom | k-points | Energy (eV) | Pressure (GPa) | Largest force (eV/Å) |
| --- | --- | --- | --- | --- | --- | --- | --- | --- |
| VASP | r2scan+rvv10 (spin) | 600 | Na8Cu9Fe8O16 | 13.392 | 8 | −378.74001 | −1.722 | 2.1688 |
| VASP | r2scan+rvv10 (spin) | 600 | Na8Cu9Fe8O16 | 13.392 | 8 | −378.74000 | −1.711 | 2.1696 |
| VASP | r2scan+rvv10 (spin) | 600 | Na8Cu9Fe8O16 | 12.327 | 8 | −382.40809 | 0.010 | 0.0234 |
| VASP | r2scan+rvv10 (spin) | 600 | Na8Cu9Fe8O16 | 13.616 | 8 | −378.42016 | −1.030 | 2.2790 |
| VASP | r2scan+rvv10 (spin) | 600 | Na8Cu9Fe8O16 | 13.616 | 8 | −378.42015 | −1.032 | 2.2787 |
| VASP | r2scan+rvv10 (spin) | 600 | Na8Cu9Fe8O16 | 12.516 | 8 | −381.85841 | −0.039 | 0.0221 |
| VASP | r2scan+rvv10 (spin) | 600 | Na8Cu9Fe8O16 | 12.313 | 8 | −382.40765 | 0.017 | 0.0198 |
| VASP | r2scan+rvv10 (spin) | 600 | Na8Cu9Fe8O16 | 12.321 | 8 | −382.40789 | 0.030 | 0.0118 |
| VASP | r2scan+rvv10 (spin) | 600 | Na8Cu9Fe8O16 | 12.314 | 8 | −382.40782 | 0.020 | 0.0200 |
| VASP | r2scan+rvv10 (spin) | 600 | Na8Cu9Fe8O16 | 12.314 | 20 | −382.41786 | 0.119 | 0.0219 |
| VASP | r2scan+rvv10 (spin) | 600 | Na8Cu8Fe8O16 | 12.019 | 6 | −374.25996 | 0.043 | 0.0077 |
| VASP | r2scan+rvv10 (spin) | 600 | Na8Cu8Fe8O16 | 12.019 | 12 | −374.26325 | 0.123 | 0.0065 |
| VASP | r2scan+rvv10 (spin) | 600 | Na8Cu8Fe8O16 | 12.034 | 8 | −374.25996 | −0.032 | 0.0071 |
| VASP | r2scan+rvv10 (spin) | 600 | Na8Cu8Fe8O16 | 12.034 | 20 | −374.26296 | 0.024 | 0.0074 |
